# A pull to the peak of the stress for F1: Na3Li3In3Ga3Cu4C4

Its self-consistent runs, the preliminary ones and those for corrections included. Energies and band edges depend on the program, functional, cutoff and k-points. This build of our DFT code has its own zero of energy, so its totals and levels can't be compared with an earlier build's, and its gaps can differ too
| Program | Functional | Cutoff (eV) | Cell | Å³/atom | k-points | Energy (eV) | Pressure (GPa) | Largest force (eV/Å) |
| --- | --- | --- | --- | --- | --- | --- | --- | --- |
| Our DFT code | r2scan+rvv10 | 500 | Na9Li9Cu12In9Ga9C12 | 16.719 | 22 | −2042.03525 | −0.003 | 0.0065 |
| Our DFT code | r2scan+rvv10 | 500 | Na9Li9Cu12In9Ga9C12 | 16.719 | 58 | −2042.03982 | −0.015 | 0.0304 |
| Our DFT code | r2scan+rvv10 | 500 | Na9Li9Cu12In9Ga9C12 | 16.792 | 42 | −2042.02411 | −0.144 | 0.0017 |
| Our DFT code | r2scan+rvv10 | 500 | Na9Li9Cu12In9Ga9C12 | 16.960 | 42 | −2042.00366 | −0.625 | 0.0005 |
| Our DFT code | r2scan+rvv10 | 500 | Na9Li9Cu12In9Ga9C12 | 16.960 | 42 | −2042.00027 | −0.609 | 0.0012 |
| Our DFT code | r2scan+rvv10 | 500 | Na9Li9Cu12In9Ga9C12 | 16.791 | 42 | −2042.01514 | −0.147 | 0.0011 |
| Our DFT code | r2scan+rvv10 | 500 | Na9Li9Cu12In9Ga9C12 | 16.791 | 42 | −2042.01199 | −0.153 | 0.0017 |
| Our DFT code | r2scan+rvv10 | 500 | Na9Li9Cu12In9Ga9C12 | 16.791 | 42 | −2042.01465 | −0.157 | 0.0007 |
| Our DFT code | r2scan+rvv10 | 500 | Na9Li9Cu12In9Ga9C12 | 16.798 | 42 | −2042.02485 | −0.167 | 0.0005 |
| Our DFT code | r2scan+rvv10 | 500 | Na9Li9Cu12In9Ga9C12 | 17.027 | 42 | −2041.79728 | −0.557 | 0.0010 |
| Our DFT code | r2scan+rvv10 | 500 | Na9Li9Cu12In9Ga9C12 | 17.047 | 42 | −2041.80550 | −0.600 | 0.0007 |
| Our DFT code | r2scan+rvv10 | 500 | Na9Li9Cu12In9Ga9C12 | 17.047 | 42 | −2041.80550 | −0.601 | 0.0005 |
| Our DFT code | r2scan+rvv10 | 500 | Na9Li9Cu12In9Ga9C12 | 17.360 | 42 | −2041.21841 | −1.006 | 0.0008 |
| Our DFT code | r2scan+rvv10 | 500 | Na9Li9Cu12In9Ga9C12 | 17.352 | 42 | −2041.21959 | −0.985 | 0.0008 |
| Our DFT code | r2scan+rvv10 | 500 | Na9Li9Cu12In9Ga9C12 | 17.634 | 42 | −2040.45317 | −0.774 | 0.0016 |
| Our DFT code | r2scan+rvv10 | 500 | Na9Li9Cu12In9Ga9C12 | 17.757 | 42 | −2040.46608 | −1.000 | 0.0010 |
| Our DFT code | r2scan+rvv10 | 500 | Na9Li9Cu12In9Ga9C12 | 17.786 | 42 | −2040.46656 | −1.049 | 0.0008 |
| Our DFT code | r2scan+rvv10 | 500 | Na9Li9Cu12In9Ga9C12 | 18.207 | 42 | −2039.83189 | −0.063 | 0.0024 |
| Our DFT code | r2scan+rvv10 | 500 | Na9Li9Cu12In9Ga9C12 | 18.550 | 42 | −2039.89257 | −0.539 | 0.0097 |
| Our DFT code | r2scan+rvv10 | 500 | Na9Li9Cu12In9Ga9C12 | 18.586 | 42 | −2039.89504 | −0.587 | 0.0028 |
| Our DFT code | r2scan+rvv10 | 500 | Na9Li9Cu12In9Ga9C12 | 18.593 | 42 | −2039.89618 | −0.584 | 0.0113 |
| Our DFT code | r2scan+rvv10 | 500 | Na9Li9Cu12In9Ga9C12 | 18.584 | 42 | −2039.89653 | −0.573 | 0.0019 |
| Our DFT code | r2scan+rvv10 | 500 | Na9Li9Cu12In9Ga9C12 | 17.571 | 42 | −2040.84453 | −1.235 | 0.0007 |
| Our DFT code | r2scan+rvv10 | 500 | Na9Li9Cu12In9Ga9C12 | 17.517 | 42 | −2040.84707 | −1.126 | 0.0012 |
| Our DFT code | r2scan+rvv10 | 500 | Na9Li9Cu12In9Ga9C12 | 17.999 | 42 | −2040.09046 | −0.988 | 0.0055 |
| Our DFT code | r2scan+rvv10 | 500 | Na9Li9Cu12In9Ga9C12 | 18.035 | 42 | −2040.09211 | −1.047 | 0.0028 |
| Our DFT code | r2scan+rvv10 | 500 | Na9Li9Cu12In9Ga9C12 | 17.435 | 42 | −2041.03852 | −1.069 | 0.0022 |
| Our DFT code | r2scan+rvv10 | 500 | Na9Li9Cu12In9Ga9C12 | 17.426 | 42 | −2041.03868 | −1.049 | 0.0008 |
| Our DFT code | r2scan+rvv10 | 500 | Na9Li9Cu12In9Ga9C12 | 17.652 | 42 | −2040.65346 | −1.043 | 0.0048 |
